# Phonons of KVCl3 in DFT: KRbTlV3Cl9

Calculated with VASP (r²SCAN+rVV10) and phonopy.

## The displacements

| Run | Atom | Displacement (Å) | Energy above the undisplaced cell (meV) | Restoring force over displacement (eV/Å²) | Electronic steps |
| --- | --- | --- | --- | --- | --- |
| 1 | Cl 1 | 0.0121 0.0159 0.0000 | 1.01 | 5.134 | 23 |
| 2 | Cl 1 | 0.0000 0.0000 0.0200 | 1.11 | 5.606 | 23 |
| 3 | Cl 4 | 0.0121 0.0159 0.0000 | 1.04 | 5.239 | 23 |
| 4 | Cl 4 | 0.0000 0.0000 0.0200 | 0.57 | 3.352 | 23 |
| 5 | Cl 10 | 0.0121 0.0159 0.0000 | 0.61 | 3.050 | 23 |
| 6 | Cl 10 | 0.0000 0.0000 0.0200 | 1.20 | 5.995 | 23 |
| 7 | K 37 | 0.0121 0.0159 0.0000 | 0.45 | 2.275 | 23 |
| 8 | K 37 | 0.0000 0.0000 0.0200 | 0.48 | 2.020 | 23 |
| 9 | V 49 | 0.0121 0.0159 0.0000 | 1.69 | 8.798 | 23 |
| 10 | V 49 | 0.0000 0.0000 0.0200 | 1.89 | 9.663 | 23 |
| 11 | Cl 1 | −0.0121 −0.0159 0.0000 | 0.97 | 4.839 | 23 |
| 12 | Cl 1 | 0.0000 0.0000 −0.0200 | 1.15 | 5.709 | 23 |
| 13 | Cl 4 | −0.0121 −0.0159 0.0000 | 1.11 | 5.502 | 23 |
| 14 | Cl 4 | 0.0000 0.0000 −0.0200 | 0.75 | 3.267 | 23 |
| 15 | Cl 10 | −0.0121 −0.0159 0.0000 | 0.60 | 3.035 | 23 |
| 16 | Cl 10 | 0.0000 0.0000 −0.0200 | 1.17 | 5.630 | 23 |
| 17 | K 37 | −0.0121 −0.0159 0.0000 | 0.45 | 2.276 | 23 |
| 18 | K 37 | 0.0000 0.0000 −0.0200 | 0.36 | 2.060 | 23 |
| 19 | V 49 | −0.0121 −0.0159 0.0000 | 1.82 | 8.855 | 23 |
| 20 | V 49 | 0.0000 0.0000 −0.0200 | 1.92 | 9.502 | 23 |

## The run that the report quotes

```
DAV:  17    -0.613698031235E+03   -0.76127E-03   -0.44902E-03 20488   0.189E-01    0.979E-02
DAV:  18    -0.613698154807E+03   -0.12357E-03   -0.15549E-03 19544   0.141E-01    0.522E-02
DAV:  19    -0.613698152751E+03    0.20561E-05   -0.68047E-04 18736   0.873E-02    0.291E-02
DAV:  20    -0.613698187053E+03   -0.34302E-04   -0.18408E-04 16176   0.405E-02    0.208E-02
DAV:  21    -0.613698199651E+03   -0.12598E-04   -0.59879E-05 10608   0.352E-02    0.947E-03
DAV:  22    -0.613698206925E+03   -0.72737E-05   -0.37968E-05 12984   0.172E-02    0.763E-03
DAV:  23    -0.613698207757E+03   -0.83197E-06   -0.76162E-06  9424   0.161E-02
   1 F= -.61369821E+03 E0= -.61369821E+03  d E =-.708616E-43  mag=    36.0006
```

```
  FREE ENERGIE OF THE ION-ELECTRON SYSTEM (eV)
  ---------------------------------------------------
  free  energy   TOTEN  =      -613.69820776 eV

  energy  without entropy=     -613.69820776  energy(sigma->0) =     -613.69820776
 POSITION                                       TOTAL-FORCE (eV/Angst)
 -----------------------------------------------------------------------------------
      8.42957      8.49291      8.51171        -0.000796      0.000000      0.000054
      8.42957      4.71828      8.51171        -0.000591      0.000022      0.000460
      8.42957      0.94366      8.51171        -0.000591     -0.000022      0.000460
      7.10563      8.49291      0.04729         0.002879     -0.000000      0.007351
      7.10563      4.71828      0.04729         0.001497     -0.000797      0.005871
      7.10563      0.94366      0.04729         0.001497      0.000797      0.005871
      0.16456     10.38022      5.66472         0.000796     -0.000813     -0.002701
      0.16456      6.60560      5.66472         0.000796      0.000813     -0.002701
      0.16456      2.83097      5.66472         0.000317     -0.000000     -0.001634
      6.73994     10.38022     11.22042         0.000667      0.001099     -0.000640
      6.73994      6.60560     11.22042         0.000667     -0.001099     -0.000640
      6.73994      2.83097     11.22042        -0.000371      0.000000     -0.000294
      1.85419      8.49291      2.95601        -0.032892     -0.000000      0.082409
      1.85419      4.71828      2.95601         0.000425      0.001506      0.001776
      1.85419      0.94366      2.95601         0.000425     -0.001506      0.001776
      4.46162     10.38022      1.42350         0.007326      0.008538      0.017720
      4.46162      6.60560      1.42350         0.007326     -0.008538      0.017720
      4.46162      2.83097      1.42350         0.000438     -0.000000      0.002008
      4.13250      8.49291     12.75293        -0.015996     -0.000000      0.042666
      4.13250      4.71828     12.75293        -0.000483     -0.000792     -0.000274
      4.13250      0.94366     12.75293        -0.000483      0.000792     -0.000274
      2.44287     10.38022     10.04423        -0.001165      0.000459     -0.002485
      2.44287      6.60560     10.04423        -0.001165     -0.000459     -0.002485
      2.44287      2.83097     10.04423        -0.000590      0.000000     -0.000890
      1.48849     10.38022     14.12914         0.008266     -0.010608      0.013681
      1.48849      6.60560     14.12914         0.008266      0.010608      0.013681
      1.48849      2.83097     14.12914        -0.001757     -0.000000     -0.004368
      6.15126      8.49291      4.13220        -0.000402     -0.000000     -0.001319
      6.15126      4.71828      4.13220         0.000260      0.000335      0.000083
      6.15126      0.94366      4.13220         0.000260     -0.000335      0.000083
      5.78556     10.38022      7.13551        -0.001627     -0.000219      0.004104
      5.78556      6.60560      7.13551        -0.001627      0.000219      0.004104
      5.78556      2.83097      7.13551        -0.001600      0.000000      0.004596
      2.80857      8.49291      7.04092         0.002164      0.000000     -0.006617
      2.80857      4.71828      7.04092         0.002052      0.000179     -0.005678
      2.80857      0.94366      7.04092         0.002052     -0.000179     -0.005678
      8.00281     10.38022      2.47520        -0.002935      0.002908     -0.005506
      8.00281      6.60560      2.47520        -0.002935     -0.002908     -0.005506
      8.00281      2.83097      2.47520        -0.000712     -0.000000     -0.004105
      4.88838      8.49291      9.56342         0.000034     -0.000000      0.001171
      4.88838      4.71828      9.56342         0.000431      0.000453     -0.001417
      4.88838      0.94366      9.56342         0.000431     -0.000453     -0.001417
      0.59132      8.49291     11.70122         0.003477     -0.000000      0.006221
      0.59132      4.71828     11.70122         0.000237      0.000897      0.003613
      0.59132      0.94366     11.70122         0.000237     -0.000897      0.003613
      3.70575     10.38022      4.61301         0.001861      0.003150      0.006003
      3.70575      6.60560      4.61301         0.001861     -0.003150      0.006003
      3.70575      2.83097      4.61301        -0.000185      0.000000      0.002857
      2.90749      8.49291      0.78533         0.033257      0.000000     -0.192484
      2.90749      4.71828      0.76533         0.003691     -0.000722     -0.003672
      2.90749      0.94366      0.76533         0.003691      0.000722     -0.003672
      7.20455      8.49291      6.32289         0.005517     -0.000000      0.001821
      7.20455      4.71828      6.32289         0.005491     -0.001426      0.000061
      7.20455      0.94366      6.32289         0.005491      0.001426      0.000061
      1.38958     10.38022      7.85354        -0.005117     -0.000261      0.003432
      1.38958      6.60560      7.85354        -0.005117      0.000261      0.003432
      1.38958      2.83097      7.85354        -0.005670     -0.000000      0.001863
      5.68664     10.38022     13.41110        -0.011648     -0.008391     -0.004328
      5.68664      6.60560     13.41110        -0.011648      0.008391     -0.004328
      5.68664      2.83097     13.41110        -0.005980      0.000000     -0.001512
 -----------------------------------------------------------------------------------
    total drift:                                0.000545      0.000000      0.000629
```

## Frequencies at the wave vectors that the supercell holds, in THz

(0.333, 0.000, 0.000): 2.23 2.34 2.56 2.59 2.64 2.72 2.80 2.83 2.89 3.04 3.19 3.24 3.31 3.31 3.57 3.61 3.72 3.86 3.95 4.07 4.13 4.17 4.18 4.41 4.56 4.73 4.79 4.80 4.83 4.86 5.10 5.17 5.25 5.39 5.40 5.49 5.82 5.95 5.96 5.98 6.20 6.27 6.34 6.45 7.04 7.04 7.09 7.13 7.24 7.26 7.40 7.41 7.83 7.91 8.24 8.51 8.63 8.80 8.89 9.01

Further known sources of error: the phonons' missing dipole–dipole term.
